# A search for the first reaction for F1-1: BaTi12Zn4

Its self-consistent runs, the preliminary ones and those for corrections included. Energies and band edges depend on the cutoff and k-points, and different programs and functionals share no zero
| Program | Functional | Cutoff (eV) | Cell | Å³/atom | k-points | Energy (eV) | Pressure (GPa) | Largest force (eV/Å) |
| --- | --- | --- | --- | --- | --- | --- | --- | --- |
| VASP | r2scan+rvv10 (spin) | 500 | Ti2Zn1 | 16.122 | 18 | −38.84928 |  | 0.0972 |
| VASP | r2scan+rvv10 | 600 | Ti2Zn1 | 15.917 | 20 | −38.84591 | 0.149 | 0.0094 |
| VASP | r2scan+rvv10 (spin) | 500 | Ti2Zn1 | 15.917 | 60 | −38.82190 |  | 0.0033 |
| VASP | r2scan+rvv10 | 500 | Ti2Zn1 | 15.917 | 60 | −38.82190 |  | 0.0013 |
| VASP | r2scan+rvv10 | 600 | Ti2Zn1 | 15.917 | 212 | −38.84881 | 0.264 | 0.0120 |
| VASP | r2scan+rvv10 (spin) | 500 | Y2O2 | 16.512 | 15 | −63.84148 |  | 0.0000 |
| VASP | r2scan+rvv10 (spin) | 600 | Y2O2 | 16.412 | 18 | −63.86208 | −0.064 | 0.0000 |
| VASP | r2scan+rvv10 | 500 | Y2O2 | 16.412 | 32 | −63.78891 |  | 0.0000 |
| VASP | r2scan+rvv10 (spin) | 500 | Y2O2 | 16.412 | 32 | −63.84837 |  | 0.0000 |
| VASP | r2scan+rvv10 (spin) | 600 | Y2O2 | 16.412 | 144 | −63.85577 | −0.010 | 0.0000 |
| VASP | r2scan+rvv10 (spin) | 500 | Y7O12 | 14.231 | 6 | −275.82310 |  | 0.2011 |
| VASP | r2scan+rvv10 (spin) | 600 | Y7O12 | 14.074 | 12 | −275.92911 | −0.004 | 0.0242 |
| VASP | r2scan+rvv10 | 500 | Y7O12 | 14.074 | 12 | −275.10837 |  | 0.5185 |
| VASP | r2scan+rvv10 (spin) | 500 | Y7O12 | 14.074 | 12 | −275.93652 |  | 0.0195 |
| VASP | r2scan+rvv10 (spin) | 500 | Y7O12 | 14.074 | 12 | −275.10875 |  | 0.5012 |
| VASP | r2scan+rvv10 (spin) | 500 | Y7O12 | 14.074 | 28 | −275.10209 |  | 0.5102 |
| VASP | r2scan+rvv10 (spin) | 500 | Y14O24 | 14.074 | 6 | −551.80801 |  | 0.1266 |
| VASP | r2scan+rvv10 (spin) | 500 | Y7O12 | 14.074 | 28 | −275.89830 |  | 0.0914 |
| VASP | r2scan+rvv10 (spin) | 500 | Y14O24 | 14.074 | 6 | −550.29281 |  | 0.4259 |
| VASP | r2scan+rvv10 (spin) | 600 | Y7O12 | 14.074 | 32 | −275.93015 | 0.020 | 0.0356 |
| VASP | r2scan+rvv10 (spin) | 500 | Y16O24 | 14.932 | 3 | −616.49369 |  | 0.0348 |
| VASP | r2scan+rvv10 | 600 | Y16O24 | 14.838 | 3 | −616.45415 | 0.051 | 0.0032 |
| VASP | r2scan+rvv10 | 600 | Y16O24 | 14.838 | 7 | −616.45498 | 0.046 | 0.0033 |
| VASP | r2scan+rvv10 (spin) | 500 | Y6O9 | 13.780 | 9 | −230.82150 |  | 0.0694 |
| VASP | r2scan+rvv10 | 600 | Y6O9 | 13.652 | 9 | −230.82237 | 0.085 | 0.0131 |
| VASP | r2scan+rvv10 | 600 | Y6O9 | 13.652 | 35 | −230.82278 | 0.070 | 0.0138 |
| VASP | r2scan+rvv10 (spin) | 500 | Y12O18 | 14.054 | 6 | −461.35287 |  | 0.0833 |
| VASP | r2scan+rvv10 | 600 | Y12O18 | 13.876 | 5 | −461.36424 | 0.118 | 0.0205 |
| VASP | r2scan+rvv10 | 600 | Y12O18 | 13.876 | 21 | −461.36552 | 0.103 | 0.0201 |
| VASP | r2scan+rvv10 (spin) | 500 | Ti3O1 | 13.349 | 24 | −56.70770 |  | 0.0435 |
| VASP | r2scan+rvv10 (spin) | 600 | Ti3O1 | 13.280 | 33 | −56.73053 | 0.049 | 0.0224 |
| VASP | r2scan+rvv10 | 500 | Ti3O1 | 13.280 | 85 | −56.72059 |  | 0.1740 |
| VASP | r2scan+rvv10 (spin) | 500 | Ti3O1 | 13.280 | 85 | −56.72059 |  | 0.1728 |
| VASP | r2scan+rvv10 (spin) | 500 | Ti3O1 | 13.280 | 85 | −56.72059 |  | 0.1735 |
| VASP | r2scan+rvv10 (spin) | 600 | Ti3O1 | 13.280 | 354 | −56.75782 | −0.103 | 0.1322 |
| VASP | r2scan+rvv10 (spin) | 600 | Ti3O1 | 13.280 | 354 | −56.75782 | −0.093 | 0.1318 |
| VASP | r2scan+rvv10 (spin) | 500 | Ti12O2 | 15.408 | 8 | −202.89398 |  | 0.0572 |
| VASP | r2scan+rvv10 | 600 | Ti12O2 | 15.106 | 9 | −203.05558 | 0.046 | 0.0176 |
| VASP | r2scan+rvv10 (spin) | 500 | Ti12O2 | 15.106 | 24 | −202.91547 |  | 0.0295 |
| VASP | r2scan+rvv10 | 500 | Ti12O2 | 15.106 | 24 | −202.91547 |  | 0.0288 |
| VASP | r2scan+rvv10 | 600 | Ti12O2 | 15.106 | 40 | −203.07748 | −0.019 | 0.0297 |
| VASP | r2scan+rvv10 (spin) | 500 | Ti1Zn1 | 15.197 | 24 | −23.91409 |  | 0.0000 |
| VASP | r2scan+rvv10 (spin) | 600 | Ti1Zn1 | 15.194 | 72 | −23.93145 | 0.015 | 0.0000 |
| VASP | r2scan+rvv10 | 500 | Ti1Zn1 | 15.194 | 135 | −23.81406 |  | 0.0000 |
| VASP | r2scan+rvv10 (spin) | 500 | Ti1Zn1 | 15.194 | 135 | −23.91154 |  | 0.0000 |
| VASP | r2scan+rvv10 (spin) | 500 | Ti2Zn2 | 15.194 | 75 | −47.62837 |  | 0.0000 |
| VASP | r2scan+rvv10 (spin) | 500 | Ti2Zn2 | 15.194 | 84 | −47.83439 |  | 0.0000 |
| VASP | r2scan+rvv10 (spin) | 500 | Ti1Zn1 | 15.194 | 147 | −23.91031 |  | 0.0000 |
| VASP | r2scan+rvv10 (spin) | 500 | Ti2Zn2 | 15.194 | 84 | −47.63711 |  | 0.0000 |
| VASP | r2scan+rvv10 (spin) | 500 | Ti1Zn1 | 15.194 | 165 | −23.91220 |  | 0.0000 |
| VASP | r2scan+rvv10 (spin) | 500 | Ti2Zn2 | 15.194 | 135 | −47.74658 |  | 0.0000 |
| VASP | r2scan+rvv10 (spin) | 500 | Ti2Zn2 | 15.194 | 128 | −47.75495 |  | 0.0000 |
| VASP | r2scan+rvv10 (spin) | 500 | Ti1Zn1 | 15.194 | 144 | −23.91177 |  | 0.0000 |
| VASP | r2scan+rvv10 (spin) | 500 | Ti4Zn4 | 15.194 | 56 | −95.65658 |  | 0.0119 |
| VASP | r2scan+rvv10 (spin) | 500 | Ti1Zn1 | 15.194 | 164 | −23.91106 |  | 0.0000 |
| VASP | r2scan+rvv10 (spin) | 600 | Ti2Zn2 | 15.194 | 180 | −47.87073 | 0.230 | 0.0000 |
| VASP | r2scan+rvv10 (spin) | 500 | Y2Zn4 | 19.714 | 12 | −76.83462 |  | 0.0987 |
| VASP | r2scan+rvv10 | 600 | Y2Zn4 | 19.418 | 18 | −76.86506 | −0.040 | 0.0060 |
| VASP | r2scan+rvv10 (spin) | 500 | Y2Zn4 | 19.418 | 38 | −76.85052 |  | 0.0939 |
| VASP | r2scan+rvv10 | 500 | Y2Zn4 | 19.418 | 38 | −76.85052 |  | 0.0938 |
| VASP | r2scan+rvv10 | 600 | Y2Zn4 | 19.418 | 72 | −76.85498 | 0.065 | 0.0686 |
| VASP | r2scan+rvv10 (spin) | 500 | Ti12O3 | 14.472 | 5 | −214.75966 |  | 0.2801 |
| VASP | r2scan+rvv10 | 600 | Ti12O3 | 14.252 | 5 | −214.95280 | 0.015 | 0.0083 |
| VASP | r2scan+rvv10 | 600 | Ti12O3 | 14.252 | 24 | −214.94698 | −0.087 | 0.0458 |
| VASP | r2scan+rvv10 (spin) | 500 | Ti12O3 | 14.252 | 20 | −214.78674 |  | 0.0348 |
| VASP | r2scan+rvv10 | 500 | Ti12O3 | 14.252 | 20 | −214.78674 |  | 0.0376 |
| VASP | r2scan+rvv10 | 600 | Ti12O3 | 14.252 | 46 | −214.94146 | −0.064 | 0.0394 |
| VASP | r2scan+rvv10 (spin) | 500 | Ti6Zn2 | 15.956 | 8 | −107.31849 |  | 0.0000 |
| VASP | r2scan+rvv10 (spin) | 600 | Ti6Zn2 | 15.783 | 8 | −107.41341 | 0.116 | 0.0000 |
| VASP | r2scan+rvv10 (spin) | 500 | Ti6Zn2 | 15.783 | 19 | −107.32897 |  | 0.0000 |
| VASP | r2scan+rvv10 | 500 | Ti6Zn2 | 15.783 | 19 | −107.31691 |  | 0.0000 |
| VASP | r2scan+rvv10 (spin) | 600 | Ti6Zn2 | 15.783 | 28 | −107.41185 | 0.395 | 0.0000 |
| VASP | r2scan+rvv10 (spin) | 500 | Ti10O2 | 15.001 | 12 | −172.91058 |  | 0.1879 |
| VASP | r2scan+rvv10 | 600 | Ti10O2 | 14.755 | 16 | −173.06155 | 0.102 | 0.0226 |
| VASP | r2scan+rvv10 (spin) | 500 | Ti10O2 | 14.755 | 57 | −172.93946 |  | 0.0432 |
| VASP | r2scan+rvv10 | 500 | Ti10O2 | 14.755 | 57 | −172.93946 |  | 0.0411 |
| VASP | r2scan+rvv10 | 600 | Ti10O2 | 14.755 | 85 | −173.07459 | 0.072 | 0.0437 |
| VASP | r2scan+rvv10 (spin) | 500 | Ti3Zn2 | 15.755 | 15 | −62.71487 |  | 0.1836 |
| VASP | r2scan+rvv10 (spin) | 600 | Ti3Zn2 | 15.616 | 21 | −62.78329 | −0.012 | 0.0046 |
| VASP | r2scan+rvv10 | 500 | Ti3Zn2 | 15.616 | 40 | −62.64140 |  | 0.1014 |
| VASP | r2scan+rvv10 (spin) | 500 | Ti3Zn2 | 15.616 | 40 | −62.72401 |  | 0.0659 |
| VASP | r2scan+rvv10 (spin) | 500 | Ti6Zn4 | 15.616 | 51 | −125.27125 |  | 0.0868 |
| VASP | r2scan+rvv10 (spin) | 500 | Ti3Zn2 | 15.616 | 51 | −62.71750 |  | 0.0725 |
| VASP | r2scan+rvv10 (spin) | 500 | Ti6Zn4 | 15.616 | 28 | −125.44042 |  | 0.0472 |
| VASP | r2scan+rvv10 (spin) | 500 | Ti6Zn4 | 15.616 | 57 | −125.37012 |  | 0.0371 |
| VASP | r2scan+rvv10 (spin) | 500 | Ti3Zn2 | 15.616 | 52 | −62.71087 |  | 0.0216 |
| VASP | r2scan+rvv10 (spin) | 600 | Ti3Zn2 | 15.616 | 72 | −62.76637 | 0.011 | 0.0322 |
| VASP | r2scan+rvv10 (spin) | 500 | Ti5Zn3 | 15.926 | 10 | −101.57860 |  | 0.2264 |
| VASP | r2scan+rvv10 (spin) | 600 | Ti5Zn3 | 15.750 | 15 | −101.58483 | 0.192 | 0.0230 |
| VASP | r2scan+rvv10 | 500 | Ti5Zn3 | 15.750 | 40 | −101.49248 |  | 0.1242 |
| VASP | r2scan+rvv10 (spin) | 500 | Ti5Zn3 | 15.750 | 40 | −101.53055 |  | 0.0129 |
| VASP | r2scan+rvv10 (spin) | 500 | Ti10Zn6 | 15.750 | 24 | −202.98297 |  | 0.1208 |
| VASP | r2scan+rvv10 (spin) | 500 | Ti10Zn6 | 15.750 | 25 | −203.05549 |  | 0.0211 |
| VASP | r2scan+rvv10 (spin) | 500 | Ti10Zn6 | 15.750 | 33 | −203.02578 |  | 0.0699 |
| VASP | r2scan+rvv10 (spin) | 600 | Ti5Zn3 | 15.750 | 56 | −101.59831 | 0.238 | 0.0193 |
| VASP | r2scan+rvv10 (spin) | 500 | Ba4Y8O16 | 15.646 | 8 | −464.51406 |  | 0.0811 |
| VASP | r2scan+rvv10 | 600 | Ba4Y8O16 | 15.435 | 5 | −464.54080 | 0.085 | 0.0081 |
| VASP | r2scan+rvv10 | 600 | Ba4Y8O16 | 15.435 | 18 | −464.54250 | 0.089 | 0.0086 |
